# A search for the first reaction for F1-1: Na3Hg2HN6O19

Its self-consistent runs, the preliminary ones and those for corrections included. Energies and band edges depend on the cutoff and k-points, and different programs and functionals share no zero
| Program | Functional | Cutoff (eV) | Cell | Å³/atom | k-points | Energy (eV) | Pressure (GPa) | Largest force (eV/Å) |
| --- | --- | --- | --- | --- | --- | --- | --- | --- |
| VASP | r2scan+rvv10 (spin) | 500 | Hg8N16O48 | 12.807 | 5 | −836.30479 |  | 0.3047 |
| VASP | r2scan+rvv10 | 600 | Hg8N16O48 | 12.171 | 3 | −836.84717 | −0.007 | 0.0285 |
| VASP | r2scan+rvv10 | 600 | Hg8N16O48 | 12.171 | 12 | −836.84722 | −0.130 | 0.0300 |
| VASP | r2scan+rvv10 (spin) | 500 | Na2N2O6 | 12.126 | 10 | −69.59140 |  | 0.1791 |
| VASP | r2scan+rvv10 | 600 | Na2N2O6 | 11.753 | 5 | −69.64188 | 0.066 | 0.0076 |
| VASP | r2scan+rvv10 | 600 | Na2N2O6 | 11.753 | 28 | −69.64215 | −0.051 | 0.0074 |
| VASP | r2scan+rvv10 (spin) | 500 | Hg4H4N4O16 | 12.460 | 8 | −351.86076 |  | 0.2317 |
| VASP | r2scan+rvv10 | 600 | Hg4H4N4O16 | 11.598 | 6 | −352.13452 | 0.015 | 0.0344 |
| VASP | r2scan+rvv10 | 600 | Hg4H4N4O16 | 11.598 | 26 | −352.13470 | −0.122 | 0.0335 |
| VASP | r2scan+rvv10 | 600 | N1H3 | 487.500 | 1 | −20.19734 | −0.005 | 0.0041 |
| VASP | r2scan+rvv10 (spin) | 500 | H12N4 | 7.914 | 8 | −82.50638 |  | 0.1259 |
| VASP | r2scan+rvv10 | 600 | H12N4 | 7.282 | 6 | −82.60072 | −0.082 | 0.0177 |
| VASP | r2scan+rvv10 | 600 | H12N4 | 7.282 | 22 | −82.60153 | −0.387 | 0.0177 |
| VASP | r2scan+rvv10 (spin) | 500 | H12N4 | 9.545 | 6 | −82.32498 |  | 0.1513 |
| VASP | r2scan+rvv10 | 600 | H12N4 | 7.247 | 4 | −82.60042 | −0.062 | 0.0246 |
| VASP | r2scan+rvv10 | 600 | H12N4 | 7.211 | 6 | −82.60067 | −0.013 | 0.0100 |
| VASP | r2scan+rvv10 | 600 | H12N4 | 7.211 | 22 | −82.60118 | −0.214 | 0.0098 |
| VASP | r2scan+rvv10 (spin) | 500 | H12N4 | 7.139 | 16 | −82.50115 |  | 0.1268 |
| VASP | r2scan+rvv10 | 600 | H12N4 | 6.924 | 10 | −82.57303 | −0.030 | 0.0196 |
| VASP | r2scan+rvv10 | 600 | H12N4 | 6.924 | 48 | −82.57322 | −0.315 | 0.0191 |
| VASP | r2scan+rvv10 (spin) | 500 | H24O12 | 7.553 | 6 | −189.25167 |  | 0.1471 |
| VASP | r2scan+rvv10 | 600 | H24O12 | 7.623 | 6 | −189.36404 | 0.038 | 0.0119 |
| VASP | r2scan+rvv10 | 600 | H24O12 | 7.623 | 16 | −189.36406 | −0.232 | 0.0119 |
| VASP | r2scan+rvv10 (spin) | 500 | H28N4O24 | 9.148 | 6 | −318.87641 |  | 0.1783 |
| VASP | r2scan+rvv10 | 600 | H28N4O24 | 7.899 | 5 | −319.40267 | 0.031 | 0.0159 |
| VASP | r2scan+rvv10 | 600 | H28N4O24 | 7.943 | 5 | −319.40342 | −0.035 | 0.0078 |
| VASP | r2scan+rvv10 | 600 | H28N4O24 | 7.943 | 18 | −319.40444 | −0.252 | 0.0082 |
| VASP | r2scan+rvv10 (spin) | 500 | Hg8N4O16 | 15.339 | 6 | −529.36354 |  | 0.2164 |
| VASP | r2scan+rvv10 | 600 | Hg8N4O16 | 14.704 | 6 | −529.59455 | 0.061 | 0.0296 |
| VASP | r2scan+rvv10 | 600 | Hg8N4O16 | 14.704 | 22 | −529.59378 | −0.003 | 0.0310 |
| VASP | r2scan+rvv10 (spin) | 500 | Hg2H16N4O20 | 10.207 | 6 | −335.29961 |  | 0.2423 |
| VASP | r2scan+rvv10 | 600 | Hg2H16N4O20 | 9.200 | 4 | −335.73539 | 0.005 | 0.0311 |
| VASP | r2scan+rvv10 | 600 | Hg2H16N4O20 | 9.200 | 20 | −335.73563 | −0.174 | 0.0307 |
| VASP | r2scan+rvv10 | 600 | O1H2 | 650.000 | 1 | −15.06426 | −0.002 | 0.0012 |
| VASP | r2scan+rvv10 | 600 | O1H2 | 650.000 | 1 | −15.06427 | −0.002 | 0.0012 |
